# A shear to the peak of the stress for F1-1: La2GaCu10Si5Sb6

Its self-consistent runs, the preliminary ones and those for corrections included. Energies and band edges depend on the cutoff and k-points, and different programs and functionals share no zero
| Program | Functional | Cutoff (eV) | Cell | Å³/atom | k-points | Energy (eV) | Pressure (GPa) | Largest force (eV/Å) |
| --- | --- | --- | --- | --- | --- | --- | --- | --- |
| Our DFT code | r2scan+rvv10 | 500 | La2Cu10Ga1Si5Sb6 | 18.125 | 33 | −124796.85228 | −0.003 | 0.0042 |
| Our DFT code | r2scan+rvv10 | 500 | La2Cu10Ga1Si5Sb6 | 18.125 | 67 | −124796.86038 | −0.000 | 0.0315 |
| Our DFT code | r2scan+rvv10 | 500 | La2Cu10Ga1Si5Sb6 | 18.125 | 90 | −124796.84036 | 0.011 | 0.0019 |
| Our DFT code | r2scan+rvv10 | 500 | La2Cu10Ga1Si5Sb6 | 18.306 | 90 | −124796.81757 | −0.914 | 0.0009 |
| Our DFT code | r2scan+rvv10 | 500 | La2Cu10Ga1Si5Sb6 | 18.306 | 90 | −124796.82318 | −0.866 | 0.0012 |
| Our DFT code | r2scan+rvv10 | 500 | La2Cu10Ga1Si5Sb6 | 18.306 | 90 | −124796.82300 | −0.862 | 0.0011 |
| Our DFT code | r2scan+rvv10 | 500 | La2Cu10Ga1Si5Sb6 | 18.125 | 90 | −124796.83468 | 0.019 | 0.0015 |
| Our DFT code | r2scan+rvv10 | 500 | La2Cu10Ga1Si5Sb6 | 18.125 | 90 | −124796.83223 | 0.018 | 0.0008 |
| Our DFT code | r2scan+rvv10 | 500 | La2Cu10Ga1Si5Sb6 | 18.128 | 90 | −124796.84124 | 0.004 | 0.0010 |
| Our DFT code | r2scan+rvv10 | 500 | La2Cu10Ga1Si5Sb6 | 18.129 | 90 | −124796.84124 | −0.000 | 0.0017 |
| Our DFT code | r2scan+rvv10 | 500 | La2Cu10Ga1Si5Sb6 | 18.141 | 90 | −124796.66576 | 0.138 | 0.0017 |
| Our DFT code | r2scan+rvv10 | 500 | La2Cu10Ga1Si5Sb6 | 18.162 | 90 | −124796.67755 | −0.016 | 0.0009 |
| Our DFT code | r2scan+rvv10 | 500 | La2Cu10Ga1Si5Sb6 | 18.157 | 90 | −124796.67797 | 0.001 | 0.0007 |
| Our DFT code | r2scan+rvv10 | 500 | La2Cu10Ga1Si5Sb6 | 18.195 | 90 | −124796.16643 | 0.268 | 0.0017 |
| Our DFT code | r2scan+rvv10 | 500 | La2Cu10Ga1Si5Sb6 | 18.247 | 90 | −124796.17137 | 0.007 | 0.0011 |
| Our DFT code | r2scan+rvv10 | 500 | La2Cu10Ga1Si5Sb6 | 18.337 | 90 | −124795.39447 | 0.238 | 0.0090 |
| Our DFT code | r2scan+rvv10 | 500 | La2Cu10Ga1Si5Sb6 | 18.384 | 90 | −124795.40051 | 0.022 | 0.0044 |
| Our DFT code | r2scan+rvv10 | 500 | La2Cu10Ga1Si5Sb6 | 18.520 | 90 | −124794.47683 | 0.141 | 0.0045 |
| Our DFT code | r2scan+rvv10 | 500 | La2Cu10Ga1Si5Sb6 | 18.557 | 90 | −124794.47906 | 0.054 | 0.0060 |
| Our DFT code | r2scan+rvv10 | 500 | La2Cu10Ga1Si5Sb6 | 18.576 | 90 | −124794.47973 | 0.014 | 0.0139 |
| Our DFT code | r2scan+rvv10 | 500 | La2Cu10Ga1Si5Sb6 | 18.767 | 90 | −124794.46016 | 1.026 | 0.0100 |
| Our DFT code | r2scan+rvv10 | 500 | La2Cu10Ga1Si5Sb6 | 19.068 | 90 | −124794.56261 | −0.193 | 0.0037 |
| Our DFT code | r2scan+rvv10 | 500 | La2Cu10Ga1Si5Sb6 | 19.027 | 90 | −124794.57875 | −0.063 | 0.0058 |
| Our DFT code | r2scan+rvv10 | 500 | La2Cu10Ga1Si5Sb6 | 19.013 | 90 | −124794.58125 | 0.010 | 0.0015 |
| Our DFT code | r2scan+rvv10 | 500 | La2Cu10Ga1Si5Sb6 | 19.018 | 90 | −124794.58122 | 0.018 | 0.0103 |
| Our DFT code | r2scan+rvv10 | 500 | La2Cu10Ga1Si5Sb6 | 19.035 | 90 | −124794.87010 | 0.148 | 0.0071 |
| Our DFT code | r2scan+rvv10 | 500 | La2Cu10Ga1Si5Sb6 | 19.101 | 90 | −124794.88868 | −0.015 | 0.0050 |
| Our DFT code | r2scan+rvv10 | 500 | La2Cu10Ga1Si5Sb6 | 19.095 | 90 | −124794.93682 | −0.001 | 0.0117 |
| Our DFT code | r2scan+rvv10 | 500 | La2Cu10Ga1Si5Sb6 | 19.098 | 90 | −124794.93877 | 0.002 | 0.0029 |
| Our DFT code | r2scan+rvv10 | 500 | La2Cu10Ga1Si5Sb6 | 19.099 | 90 | −124794.93877 | −0.002 | 0.0069 |
| Our DFT code | r2scan+rvv10 | 500 | La2Cu10Ga1Si5Sb6 | 19.099 | 90 | −124794.93872 | −0.001 | 0.0037 |
| Our DFT code | r2scan+rvv10 | 500 | La2Cu10Ga1Si5Sb6 | 18.480 | 90 | −124794.94821 | −0.027 | 0.0054 |
| Our DFT code | r2scan+rvv10 | 500 | La2Cu10Ga1Si5Sb6 | 18.474 | 90 | −124794.94838 | −0.000 | 0.0081 |
| Our DFT code | r2scan+rvv10 | 500 | La2Cu10Ga1Si5Sb6 | 18.672 | 90 | −124794.71280 | 1.013 | 0.0037 |
| Our DFT code | r2scan+rvv10 | 500 | La2Cu10Ga1Si5Sb6 | 18.966 | 90 | −124794.80277 | −0.236 | 0.0044 |
| Our DFT code | r2scan+rvv10 | 500 | La2Cu10Ga1Si5Sb6 | 18.908 | 90 | −124794.81338 | −0.038 | 0.0038 |
| Our DFT code | r2scan+rvv10 | 500 | La2Cu10Ga1Si5Sb6 | 18.899 | 90 | −124794.81444 | 0.000 | 0.0121 |
| Our DFT code | r2scan+rvv10 | 500 | La2Cu10Ga1Si5Sb6 | 18.627 | 90 | −124794.84923 | 1.022 | 0.0046 |
| Our DFT code | r2scan+rvv10 | 500 | La2Cu10Ga1Si5Sb6 | 18.925 | 90 | −124794.93733 | −0.289 | 0.0038 |
| Our DFT code | r2scan+rvv10 | 500 | La2Cu10Ga1Si5Sb6 | 18.855 | 90 | −124794.94793 | −0.043 | 0.0057 |
| Our DFT code | r2scan+rvv10 | 500 | La2Cu10Ga1Si5Sb6 | 18.845 | 90 | −124794.94869 | 0.001 | 0.0047 |
